# A shear to the peak of the stress for F2-1: Hf8GaMo4

Its self-consistent runs, the preliminary ones and those for corrections included. Energies and band edges depend on the cutoff and k-points, and different programs and functionals share no zero
| Program | Functional | Cutoff (eV) | Cell | Å³/atom | k-points | Energy (eV) | Pressure (GPa) | Largest force (eV/Å) |
| --- | --- | --- | --- | --- | --- | --- | --- | --- |
| Our DFT code | r2scan+rvv10 | 500 | Hf16Mo8Ga2 | 19.043 | 34 | −298994.98847 | −0.007 | 0.0081 |
| Our DFT code | r2scan+rvv10 | 500 | Hf16Mo8Ga2 | 19.043 | 56 | −298994.99569 | −0.010 | 0.0331 |
| Our DFT code | r2scan+rvv10 | 500 | Hf16Mo8Ga2 | 19.043 | 82 | −298994.97461 | −0.015 | 0.0017 |
| Our DFT code | r2scan+rvv10 | 500 | Hf16Mo8Ga2 | 19.234 | 82 | −298994.93566 | −1.453 | 0.0006 |
| Our DFT code | r2scan+rvv10 | 500 | Hf16Mo8Ga2 | 19.234 | 82 | −298994.94104 | −1.365 | 0.0013 |
| Our DFT code | r2scan+rvv10 | 500 | Hf16Mo8Ga2 | 19.234 | 82 | −298994.94384 | −1.340 | 0.0009 |
| Our DFT code | r2scan+rvv10 | 500 | Hf16Mo8Ga2 | 19.043 | 82 | −298994.97006 | −0.011 | 0.0005 |
| Our DFT code | r2scan+rvv10 | 500 | Hf16Mo8Ga2 | 19.043 | 82 | −298994.96329 | 0.003 | 0.0007 |
| Our DFT code | r2scan+rvv10 | 500 | Hf16Mo8Ga2 | 19.042 | 82 | −298994.97539 | 0.000 | 0.0016 |
| Our DFT code | r2scan+rvv10 | 500 | Hf16Mo8Ga2 | 19.037 | 82 | −298994.74473 | 0.167 | 0.0013 |
| Our DFT code | r2scan+rvv10 | 500 | Hf16Mo8Ga2 | 19.060 | 82 | −298994.74559 | −0.004 | 0.0008 |
| Our DFT code | r2scan+rvv10 | 500 | Hf16Mo8Ga2 | 19.085 | 82 | −298994.02188 | 0.217 | 0.0094 |
| Our DFT code | r2scan+rvv10 | 500 | Hf16Mo8Ga2 | 19.116 | 82 | −298994.02219 | 0.005 | 0.0021 |
| Our DFT code | r2scan+rvv10 | 500 | Hf16Mo8Ga2 | 19.172 | 82 | −298992.86154 | 0.246 | 0.0088 |
| Our DFT code | r2scan+rvv10 | 500 | Hf16Mo8Ga2 | 19.209 | 82 | −298992.85415 | 0.002 | 0.0092 |
| Our DFT code | r2scan+rvv10 | 500 | Hf16Mo8Ga2 | 19.299 | 82 | −298991.31528 | 0.276 | 0.0058 |
| Our DFT code | r2scan+rvv10 | 500 | Hf16Mo8Ga2 | 19.338 | 82 | −298991.29438 | 0.026 | 0.0108 |
| Our DFT code | r2scan+rvv10 | 500 | Hf16Mo8Ga2 | 19.462 | 82 | −298992.99359 | −1.841 | 0.0027 |
| Our DFT code | r2scan+rvv10 | 500 | Hf16Mo8Ga2 | 19.183 | 82 | −298993.34394 | −0.130 | 0.0077 |
| Our DFT code | r2scan+rvv10 | 500 | Hf16Mo8Ga2 | 19.160 | 82 | −298993.35766 | 0.044 | 0.0066 |
| Our DFT code | r2scan+rvv10 | 500 | Hf16Mo8Ga2 | 19.163 | 82 | −298993.36385 | 0.031 | 0.0048 |
| Our DFT code | r2scan+rvv10 | 500 | Hf16Mo8Ga2 | 19.274 | 82 | −298992.11462 | −0.033 | 0.0127 |
| Our DFT code | r2scan+rvv10 | 500 | Hf16Mo8Ga2 | 19.401 | 82 | −298990.41774 | 0.217 | 0.0053 |
| Our DFT code | r2scan+rvv10 | 500 | Hf16Mo8Ga2 | 19.432 | 82 | −298990.40444 | 0.073 | 0.0086 |
| Our DFT code | r2scan+rvv10 | 500 | Hf16Mo8Ga2 | 19.448 | 82 | −298990.40056 | 0.038 | 0.0035 |
| Our DFT code | r2scan+rvv10 | 500 | Hf16Mo8Ga2 | 19.736 | 82 | −298990.18879 | −1.459 | 0.0075 |
| Our DFT code | r2scan+rvv10 | 500 | Hf16Mo8Ga2 | 19.463 | 82 | −298990.39880 | 0.034 | 0.0083 |
| Our DFT code | r2scan+rvv10 | 500 | Hf16Mo8Ga2 | 19.478 | 82 | −298990.39703 | 0.003 | 0.0054 |
| Our DFT code | r2scan+rvv10 | 500 | Hf16Mo8Ga2 | 19.517 | 82 | −298990.39005 | −0.134 | 0.0084 |
| Our DFT code | r2scan+rvv10 | 500 | Hf16Mo8Ga2 | 19.494 | 82 | −298990.39586 | −0.037 | 0.0047 |
| Our DFT code | r2scan+rvv10 | 500 | Hf16Mo8Ga2 | 19.306 | 82 | −298991.71343 | −0.013 | 0.0063 |
| Our DFT code | r2scan+rvv10 | 500 | Hf16Mo8Ga2 | 19.417 | 82 | −298990.84449 | −0.156 | 0.0087 |
| Our DFT code | r2scan+rvv10 | 500 | Hf16Mo8Ga2 | 19.395 | 82 | −298990.85032 | −0.049 | 0.0101 |
| Our DFT code | r2scan+rvv10 | 500 | Hf16Mo8Ga2 | 19.378 | 82 | −298990.85465 | 0.035 | 0.0030 |
